# A search for the first reaction for F1-1: K6Rb6Tl6Hg7Au7F32

Its self-consistent runs, the preliminary ones and those for corrections included. Energies and band edges depend on the program, functional, cutoff and k-points
| Program | Functional | Cutoff (eV) | Cell | Å³/atom | k-points | Energy (eV) | Pressure (GPa) | Largest force (eV/Å) |
| --- | --- | --- | --- | --- | --- | --- | --- | --- |
| VASP | r2scan+rvv10 (spin) | 500 | Hg10Au12 | 20.494 | 6 | −1080.06531 |  | 0.0556 |
| VASP | r2scan+rvv10 | 600 | Hg10Au12 | 19.959 | 6 | −1080.37821 | 0.065 | 0.0091 |
| VASP | r2scan+rvv10 (spin) | 500 | Hg10Au12 | 19.959 | 15 | −1080.23804 |  | 0.0231 |
| VASP | r2scan+rvv10 | 500 | Hg10Au12 | 19.959 | 15 | −1080.23803 |  | 0.0203 |
| VASP | r2scan+rvv10 | 600 | Hg10Au12 | 19.959 | 21 | −1080.43556 | 0.022 | 0.0269 |
| VASP | r2scan+rvv10 (spin) | 500 | Hg2F2 | 18.699 | 12 | −108.46043 |  | 0.0770 |
| VASP | r2scan+rvv10 | 600 | Hg2F2 | 17.848 | 9 | −108.48273 | −0.116 | 0.0014 |
| VASP | r2scan+rvv10 | 600 | Hg2F2 | 17.848 | 34 | −108.48373 | 0.029 | 0.0025 |
| VASP | r2scan+rvv10 (spin) | 500 | Tl4F4 | 21.584 | 12 | −236.75973 |  | 0.0408 |
| VASP | r2scan+rvv10 | 600 | Tl4F4 | 20.552 | 10 | −236.77551 | −0.010 | 0.0044 |
| VASP | r2scan+rvv10 | 600 | Tl4F4 | 20.552 | 30 | −236.77499 | −0.029 | 0.0035 |
| VASP | r2scan+rvv10 (spin) | 500 | K8Tl4F20 | 15.714 | 6 | −416.19627 |  | 0.0569 |
| VASP | r2scan+rvv10 | 600 | K8Tl4F20 | 15.334 | 5 | −416.13934 | 0.049 | 0.0068 |
| VASP | r2scan+rvv10 | 600 | K8Tl4F20 | 15.334 | 16 | −416.14066 | 0.013 | 0.0072 |
| VASP | r2scan+rvv10 (spin) | 500 | K2Rb4Tl2F12 | 19.574 | 8 | −272.55321 |  | 0.0869 |
| VASP | r2scan+rvv10 | 600 | K2Rb4Tl2F12 | 19.142 | 5 | −272.49736 | −0.005 | 0.0040 |
| VASP | r2scan+rvv10 | 600 | K2Rb4Tl2F12 | 19.142 | 22 | −272.49731 | 0.004 | 0.0039 |
| VASP | r2scan+rvv10 (spin) | 500 | K1F1 | 18.802 | 10 | −16.90107 |  | 0.0000 |
| VASP | r2scan+rvv10 | 600 | K1F1 | 18.371 | 10 | −16.90203 | 0.036 | 0.0000 |
| VASP | r2scan+rvv10 | 600 | K1F1 | 18.371 | 29 | −16.90196 | 0.000 | 0.0000 |
| VASP | r2scan+rvv10 (spin) | 500 | K2Ge1F6 | 13.944 | 12 | −73.98475 |  | 0.0758 |
| VASP | r2scan+rvv10 | 600 | K2Ge1F6 | 13.527 | 10 | −73.98352 | 0.031 | 0.0062 |
| VASP | r2scan+rvv10 | 600 | K2Ge1F6 | 13.527 | 27 | −73.98304 | 0.063 | 0.0064 |
| VASP | r2scan+rvv10 (spin) | 500 | Rb2Ge1F6 | 15.584 | 12 | −89.43037 |  | 0.0688 |
| VASP | r2scan+rvv10 | 600 | Rb2Ge1F6 | 15.122 | 10 | −89.42251 | 0.047 | 0.0052 |
| VASP | r2scan+rvv10 | 600 | Rb2Ge1F6 | 15.122 | 26 | −89.42326 | 0.029 | 0.0053 |
